# A search for the easiest hydrolysis for ZnTe: Ce2Zn3Te4F6

Its self-consistent runs, the preliminary ones and those for corrections included. Energies and band edges depend on the program, functional, cutoff and k-points. Identical rows are listed once. VASP's pressures are less well converged than its energies
| Program | Functional | Cutoff (eV) | Cell | Å³/atom | k-points | Energy (eV) | Pressure (GPa) | Largest force (eV/Å) |
| --- | --- | --- | --- | --- | --- | --- | --- | --- |
| VASP | r2scan+rvv10 (spin) | 500 | Zn4Te8 | 26.978 | 4 | −238.60478 |  | 0.0172 |
| VASP | r2scan+rvv10 | 600 | Zn4Te8 | 26.743 | 4 | −238.61090 | −0.014 | 0.0012 |
| VASP | r2scan+rvv10 | 600 | Zn4Te8 | 26.743 | 15 | −238.63968 | −0.018 | 0.0295 |
| VASP | r2scan+rvv10 | 600 | Zn4Te8 | 26.743 | 8 | −238.62632 | 0.002 | 0.0219 |
| VASP | r2scan+rvv10 | 600 | O1H2 | 650.000 | 1 | −15.06425 | −0.002 | 0.0013 |
| VASP | r2scan+rvv10 | 600 | O1H2 | 650.000 | 1 | −15.06427 | −0.002 | 0.0012 |
| VASP | r2scan+rvv10 | 600 | Te1H2 | 650.000 | 1 | −31.05203 | −0.001 | 0.0012 |
| VASP | r2scan+rvv10 (spin) | 500 | Zn4H8O8 | 10.445 | 10 | −133.21659 |  | 0.1111 |
| VASP | r2scan+rvv10 | 600 | Zn4H8O8 | 10.278 | 8 | −133.26584 | 0.076 | 0.0080 |
| VASP | r2scan+rvv10 | 600 | Zn4H8O8 | 10.278 | 27 | −133.26684 | −0.095 | 0.0088 |
| VASP | r2scan+rvv10 (spin) | 500 | Zn3Te3 | 28.514 | 8 | −104.38010 |  | 0.0522 |
| VASP | r2scan+rvv10 | 600 | Zn3Te3 | 28.342 | 8 | −104.30361 | −0.062 | 0.0145 |
| VASP | r2scan+rvv10 | 600 | Zn3Te3 | 28.342 | 26 | −104.41753 | −0.231 | 0.0310 |
| VASP | r2scan+rvv10 (spin) | 500 | Zn8Te8 | 28.548 | 5 | −278.33906 |  | 0.0310 |
| VASP | r2scan+rvv10 | 600 | Zn8Te8 | 28.284 | 4 | −278.11754 | −0.042 | 0.0045 |
| VASP | r2scan+rvv10 | 600 | Zn8Te8 | 28.284 | 16 | −278.42659 | −0.121 | 0.0188 |
| VASP | r2scan+rvv10 (spin) | 500 | Zn2Te2 | 28.509 | 10 | −69.56404 |  | 0.0037 |
| VASP | r2scan+rvv10 | 600 | Zn2Te2 | 28.317 | 8 | −69.50590 | −0.008 | 0.0013 |
| VASP | r2scan+rvv10 | 600 | Zn2Te2 | 28.317 | 24 | −69.58864 | −0.168 | 0.0173 |
